# Optical properties: TaBi6SbF40, polymorph S45

The nominal charges in TaBi6SbF40 are Ta +5, Bi +5, Sb +5 and F -1.

Optical properties of TaBi6SbF40 in polymorph S45
Structure: S53 (P1), 48 atoms
Method: independent electrons in r²SCAN+rVV10, shifted by 1.39 eV to HSE06's gap
Left out: excitons, local fields (not in the ±; a field response has them), transitions that need a phonon, spin–orbit coupling in the spectrum, bands over 30 eV up


VASP, static dielectric tensor before the shift
     E(ev)        X           Y           Z          XY          YZ          ZX
    0.000000    2.861335    2.821453    2.710180    0.046379    0.056521    0.078017

VASP, HSE06's levels at the band edges (eV)
 k-point     1 :       0.0000    0.0000    0.0000
  band No.  band energies     occupation
    204      -3.7420      2.00000
    205      -3.6952      2.00000
    206       0.4575      0.00000
    207       1.0075      0.00000

Direct transitions in r²SCAN+rVV10, with oscillator strengths f along x, y, z
lowest: 2.760 eV at Γ, (F p 97%) → (F p 55% and Bi s 35%), f = 0.0915, 0.0976, 0.0312

First and highest prominent peaks of the mean ε₂ below 14 eV
5.64 eV: 1.65, F p → F p 55% and F p → Bi s 36%
8.12 eV: 2.84, F p → F p 46% and F p → Bi s 28%
12.96 eV: 2.48, F p → Bi p 48% and F p → F p 26%

Colour of daylight after 10 µm (CIELAB)
after the shift: L* 100, a* 0, b* 0
with no shift: L* 100, a* -11, b* 20

Values (± is the change between k-meshes, and at least the last digit; the spectrum's two meshes share their count along a₃)
Gap in r²SCAN+rVV10 (eV): 2.76
Gap in HSE06 (eV): 4.15 ± 0.01
Least direct gap after the shift (eV): 4.15 ± 0.01
Mean electronic permittivity after the shift: 2.53 ± 0.01
Most that the missing bands could add to it, by the sum rule: 0.55
Mean permittivity with no shift: 2.80
Mean index at 589 nm: 1.623 ± 0.002
Birefringence at 589 nm without local fields: 0.072 ± 0.001
Abbe number: 25 ± 1
Energy at which absorption first reaches 1 per µm (eV): 4.29 ± 0.01
Absorption 0.5 eV above the least direct gap (1/µm): 13.1 ± 0.2
Exciton's radius in the hydrogen model (Å): 1.4 (under the model's least radius, 8; binding: no value)



Wall time and hardware
Rough PBE steps, only to start the orbitals (for the spectrum), in VASP at 600 eV, 48 atoms of S53 (P1), 10 k-points, 250 bands: 445 s on 16 CPU cores (AMD EPYC)
r²SCAN+rVV10, self-consistent (for the spectrum), in VASP at 600 eV, 48 atoms of S53 (P1), 10 k-points, 250 bands: 514 s on 16 CPU cores (AMD EPYC)
r²SCAN+rVV10, dielectric function at the held density (for the spectrum), in VASP at 600 eV, 48 atoms of S53 (P1), 8 k-points, 400 bands: 728 s on 16 CPU cores (AMD EPYC)
r²SCAN+rVV10, dielectric function at the held density (for the spectrum), in VASP at 600 eV, 48 atoms of S53 (P1), 10 k-points, 400 bands: 845 s on 16 CPU cores (AMD EPYC)
r²SCAN+rVV10, dipoles at single k-points at the held density (for the spectrum), in VASP at 600 eV, 48 atoms of S53 (P1), 1 k-point, 272 bands: 120 s on 16 CPU cores (AMD EPYC)
Rough PBE steps, only to start the orbitals (for HSE06's gap), in VASP at 500 eV, 48 atoms of S53 (P1), 8 k-points, 249 bands: 293 s on 16 CPU cores (AMD EPYC)
r²SCAN, self-consistent (for HSE06's gap), in VASP at 500 eV, 48 atoms of S53 (P1), 8 k-points, 249 bands: 325 s on 16 CPU cores (AMD EPYC)
r²SCAN, continued with the band edges' points (for HSE06's gap), in VASP at 500 eV, 48 atoms of S53 (P1), 8 k-points, 249 bands: 266 s on 16 CPU cores (AMD EPYC)
HSE06, self-consistent from converged r²SCAN orbitals (for HSE06's gap), in VASP at 500 eV, 48 atoms of S53 (P1), 8 k-points, 216 bands: 5384 s on 16 CPU cores (AMD EPYC)
Rough PBE steps, only to start the orbitals (for the error bar of HSE06's gap), in VASP at 500 eV, 48 atoms of S53 (P1), 4 k-points, 249 bands: 115 s on 16 CPU cores (Intel(R) Xeon(R) Processor)
r²SCAN, self-consistent (for the error bar of HSE06's gap), in VASP at 500 eV, 48 atoms of S53 (P1), 4 k-points, 249 bands: 131 s on 16 CPU cores (Intel(R) Xeon(R) Processor)
r²SCAN, continued with the band edges' points (for the error bar of HSE06's gap), in VASP at 500 eV, 48 atoms of S53 (P1), 4 k-points, 249 bands: 136 s on 16 CPU cores (Intel(R) Xeon(R) Processor)
HSE06, self-consistent from converged r²SCAN orbitals (for the error bar of HSE06's gap), in VASP at 500 eV, 48 atoms of S53 (P1), 4 k-points, 216 bands: 1279 s on 16 CPU cores (Intel(R) Xeon(R) Processor)

Further known sources of error: the limited number of empty bands.
